# The exfoliation calculation for S24: TiMn2Se4O2

Its self-consistent runs, the preliminary ones and those for corrections included. Energies and band edges depend on the cutoff and k-points, and different programs and functionals share no zero
| Program | Functional | Cutoff (eV) | Cell | Å³/atom | k-points | Energy (eV) | Pressure (GPa) | Largest force (eV/Å) |
| --- | --- | --- | --- | --- | --- | --- | --- | --- |
| VASP | r2scan+rvv10 (spin) | 600 | Mn4Ti2O4Se8 | 20.213 | 301 | −255.99596 | 0.044 | 0.0448 |
| VASP | r2scan+rvv10 (spin) | 600 | Mn4Ti2O4Se8 | 37.117 | 61 | −255.36060 | −0.128 | 0.2622 |
| VASP | r2scan+rvv10 (spin) | 600 | Mn4Ti2O4Se8 | 37.117 | 61 | −255.41295 | −0.039 | 0.0126 |
| VASP | r2scan+rvv10 (spin) | 600 | Mn4Ti2O4Se8 | 36.820 | 61 | −255.40636 | 0.143 | 0.0118 |
| VASP | r2scan+rvv10 (spin) | 600 | Mn4Ti2O4Se8 | 36.820 | 61 | −255.41487 | 0.074 | 0.0125 |
| VASP | r2scan+rvv10 (spin) | 600 | Mn4Ti2O4Se8 | 37.116 | 61 | −255.41092 | −0.049 | 0.0170 |
| VASP | r2scan+rvv10 (spin) | 600 | Mn4Ti2O4Se8 | 36.953 | 61 | −255.41528 | 0.010 | 0.0173 |
| VASP | r2scan+rvv10 (spin) | 600 | Mn4Ti2O4Se8 | 20.213 | 301 | −255.99368 | 0.071 | 0.0531 |
| VASP | r2scan+rvv10 (spin) | 600 | Mn4Ti2O4Se8 | 20.213 | 301 | −255.99238 | 0.055 | 0.0463 |
| VASP | r2scan+rvv10 (spin) | 600 | Mn4Ti2O4Se8 | 20.111 | 301 | −255.74772 | 0.337 | 0.4137 |
| VASP | r2scan+rvv10 (spin) | 600 | Mn4Ti2O4Se8 | 20.432 | 301 | −255.98553 | −0.117 | 0.1377 |
| VASP | r2scan+rvv10 (spin) | 600 | Mn4Ti2O4Se8 | 20.479 | 301 | −255.82860 | −0.008 | 0.2232 |
| VASP | r2scan+rvv10 (spin) | 600 | Mn4Ti2O4Se8 | 20.726 | 301 | −255.83795 | −0.150 | 0.2250 |
